# Thermal expansion and heat capacity: TiMn2Se4O2, polymorph S3

The nominal charges in TiMn2Se4O2 are Ti +4, Mn +4, Se -2 and O -2.

Thermal expansion and heat capacity of polymorph S3, from harmonic phonons in the learned potential
| At 300 K | Value | Error bar | The bar covers |
| --- | --- | --- | --- |
| Volume expansion, first order (10⁻⁶/K) | 28.2 | ±1.6 | supercell, mesh and strain; the two theories |
| Volume expansion, quasi-harmonic over volume (10⁻⁶/K) | 29.7 | ±1.6 | the two theories; the fit's range |
| Grüneisen parameter, αBV/Cv | 0.89 | ±0.05 | supercell, mesh and strain; the two theories |
| Cp (J/(K mol of atoms)) | 22.29 | ±0.02 | supercell, mesh and strain; the expansion's bar |
| Vibrational entropy (J/(K mol of atoms)) | 30.91 | ±0.01 | supercell, mesh and strain |
| Static bulk modulus (GPa) | 62.6 | ±0.2 | supercell, mesh and strain |
| Bulk modulus, quasi-harmonic over volume (GPa) | 59.3 | ±1.0 | the fit's range |
| Cp (J/(g K)) | 0.397 | ±0.001 | supercell, mesh and strain; the expansion's bar |
| Debye temperature of the hot limit, from the mean square frequency (K) | 510 | not calculated | nothing |

Linear expansion of S3 at 300 K, to first order (10⁻⁶/K)
| Run | Along a | Along b | Along c | Least principal value | Middle | Greatest |
| --- | --- | --- | --- | --- | --- | --- |
| Main | 8.4 | 12.5 | 6.9 | 4.5 | 11.2 | 12.5 |
| Repeated with other settings | 9.3 | 12.6 | 6.4 | 4.4 | 11.7 | 12.6 |

Against temperature
| T (K) | Volume expansion, first order (10⁻⁶/K) | Volume expansion, quasi-harmonic over volume (10⁻⁶/K) | Cp, first order (J/(g K)) | Bulk modulus, quasi-harmonic over volume (GPa) |
| --- | --- | --- | --- | --- |
| 100 | 18.0 | 17.8 | 0.245 | 61.8 |
| 200 | 25.6 | 26.2 | 0.355 | 60.6 |
| 300 | 28.2 | 29.7 | 0.397 | 59.3 |
| 400 | 29.3 | 31.8 | 0.417 | 58.0 |
| 600 | 30.1 | 35.1 | 0.436 | 55.3 |
| 900 | 30.6 | 39.9 | 0.448 | 50.9 |

Sources of the error bar on the first-order volume expansion of S3, added in quadrature
| Source | Arithmetic | Change (10⁻⁶/K) |
| --- | --- | --- |
| supercell, mesh and strain | 28.62 − 28.16 | 0.46 |
| the two theories | 29.68 − 28.16 | 1.52 |

Limits and warnings
No bar covers anharmonicity beyond the quasi-harmonic level or the functional's error.
The potential has no spins, so magnetic order, its heat capacity and its coupling to the lattice are left out.
For Mn in S3 47% of the rms force isn't harmonic at 600 K, so that element's motion is rough from there.
No separate long-range electric term is added to the phonons, so the splitting of longitudinal from transverse optical modes is missing at Γ and rough near it.
Values above room temperature assume that the phase survives.

Wall time and hardware
The relaxation and the phonons at rest, under strain and at each volume, with their tests, in the learned potential, for S3 (54 atoms in the cell): 124 s on one H100 and 20 CPU cores, both shared with up to five other calculations.
